# A search for the whole electrode reaction for F1-1: Co3Mo5F26

Its self-consistent runs, the preliminary ones and those for corrections included. Energies and band edges depend on the cutoff and k-points, and different programs and functionals share no zero
| Program | Functional | Cutoff (eV) | Cell | Å³/atom | k-points | Energy (eV) | Pressure (GPa) | Largest force (eV/Å) |
| --- | --- | --- | --- | --- | --- | --- | --- | --- |
| VASP | r2scan+rvv10 (spin) | 500 | Mo4F20 | 14.004 | 9 | −227.43891 |  | 0.3297 |
| VASP | r2scan+rvv10 (spin) | 600 | Mo4F20 | 13.338 | 9 | −227.47982 | −0.033 | 0.0241 |
| VASP | r2scan+rvv10 (spin) | 600 | Mo4F20 | 13.338 | 34 | −227.47934 | −0.067 | 0.0242 |
| VASP | r2scan+rvv10 | 500 | Mo4F20 | 13.338 | 14 | −226.17374 |  | 0.6537 |
| VASP | r2scan+rvv10 (spin) | 500 | Mo4F20 | 13.338 | 14 | −227.50679 |  | 0.0232 |
| VASP | r2scan+rvv10 (spin) | 500 | Mo4F20 | 13.338 | 14 | −227.61732 |  | 0.2264 |
| VASP | r2scan+rvv10 (spin) | 500 | Mo4F20 | 13.338 | 19 | −227.55127 |  | 0.1337 |
| VASP | r2scan+rvv10 (spin) | 600 | Mo4F20 | 13.338 | 24 | −227.58987 | −0.290 | 0.2327 |
| VASP | r2scan+rvv10 (spin) | 500 | Mo2F6 | 13.770 | 10 | −90.77769 |  | 0.5254 |
| VASP | r2scan+rvv10 (spin) | 600 | Mo2F6 | 13.277 | 6 | −90.96695 | −0.129 | 0.0113 |
| VASP | r2scan+rvv10 | 500 | Mo2F6 | 13.277 | 10 | −87.53663 |  | 0.4971 |
| VASP | r2scan+rvv10 (spin) | 500 | Mo2F6 | 13.277 | 10 | −90.98574 |  | 0.0025 |
| VASP | r2scan+rvv10 (spin) | 500 | Mo2F6 | 13.277 | 10 | −91.04104 |  | 0.0966 |
| VASP | r2scan+rvv10 (spin) | 500 | Mo4F12 | 13.277 | 16 | −182.00778 |  | 0.1097 |
| VASP | r2scan+rvv10 (spin) | 500 | Mo2F6 | 13.277 | 13 | −90.98682 |  | 0.0016 |
| VASP | r2scan+rvv10 (spin) | 500 | Mo4F12 | 13.277 | 16 | −182.04532 |  | 0.0914 |
| VASP | r2scan+rvv10 (spin) | 600 | Mo2F6 | 13.277 | 28 | −91.02405 | −0.836 | 0.1030 |
| VASP | r2scan+rvv10 (spin) | 500 | Co1Mo1F6 | 12.900 | 14 | −77.17605 |  | 0.1025 |
| VASP | r2scan+rvv10 (spin) | 600 | Co1Mo1F6 | 12.525 | 18 | −77.68473 | 0.217 | 0.0330 |
| VASP | r2scan+rvv10 (spin) | 600 | Co1Mo1F6 | 12.525 | 40 | −77.23046 | −0.192 | 0.0865 |
| VASP | r2scan+rvv10 | 500 | Co1Mo1F6 | 12.525 | 30 | −75.30320 |  | 0.3830 |
| VASP | r2scan+rvv10 (spin) | 500 | Co1Mo1F6 | 12.525 | 30 | −77.20940 |  | 0.0932 |
| VASP | r2scan+rvv10 (spin) | 500 | Co1Mo1F6 | 12.525 | 30 | −76.87862 |  | 0.2607 |
| VASP | r2scan+rvv10 (spin) | 500 | Co1Mo1F6 | 12.525 | 30 | −77.78345 |  | 0.0364 |
| VASP | r2scan+rvv10 (spin) | 500 | Co2Mo2F12 | 12.525 | 52 | −155.40467 |  | 0.1014 |
| VASP | r2scan+rvv10 (spin) | 500 | Co1Mo1F6 | 12.525 | 36 | −77.20662 |  | 0.0873 |
| VASP | r2scan+rvv10 (spin) | 500 | Co2Mo2F12 | 12.525 | 15 | −154.58247 |  | 0.4532 |
| VASP | r2scan+rvv10 (spin) | 500 | Co2Mo2F12 | 12.525 | 52 | −154.83948 |  | 0.4315 |
| VASP | r2scan+rvv10 (spin) | 500 | Co2Mo2F12 | 12.525 | 52 | −155.46025 |  | 0.1974 |
| VASP | r2scan+rvv10 (spin) | 600 | Co1Mo1F6 | 12.425 | 14 | −77.80606 | −0.088 | 0.0006 |
| VASP | r2scan+rvv10 (spin) | 600 | Co1Mo1F6 | 12.425 | 40 | −77.45548 | −1.536 | 0.1847 |
| VASP | r2scan+rvv10 (spin) | 600 | Co1Mo1F6 | 12.425 | 78 | −77.80630 | −0.081 | 0.0006 |
| VASP | r2scan+rvv10 (spin) | 500 | Li1F1 | 8.176 | 20 | −13.27824 |  | 0.0000 |
| VASP | r2scan+rvv10 | 600 | Li1F1 | 7.865 | 16 | −13.28396 | 0.098 | 0.0000 |
| VASP | r2scan+rvv10 | 600 | Li1F1 | 7.865 | 56 | −13.28395 | −0.220 | 0.0000 |
| VASP | r2scan+rvv10 (spin) | 500 | Co1 | 11.031 | 29 | −13.90649 |  | 0.0000 |
| VASP | r2scan+rvv10 (spin) | 600 | Co1 | 10.802 | 72 | −13.93967 | 0.095 | 0.0000 |
| VASP | r2scan+rvv10 | 500 | Co1 | 10.802 | 145 | −13.08435 |  | 0.0000 |
| VASP | r2scan+rvv10 (spin) | 500 | Co1 | 10.802 | 145 | −13.90750 |  | 0.0000 |
| VASP | r2scan+rvv10 (spin) | 500 | Co2 | 10.802 | 85 | −26.53914 |  | 0.0000 |
| VASP | r2scan+rvv10 (spin) | 500 | Co2 | 10.802 | 333 | −27.11464 |  | 0.0000 |
| VASP | r2scan+rvv10 (spin) | 500 | Co4 | 10.802 | 45 | −54.14052 |  | 0.0000 |
| VASP | r2scan+rvv10 (spin) | 500 | Co4 | 10.802 | 115 | −54.27641 |  | 1.3385 |
| VASP | r2scan+rvv10 (spin) | 600 | Co1 | 10.802 | 328 | −13.94200 | 0.957 | 0.0000 |
| VASP | r2scan+rvv10 (spin) | 500 | Mo1 | 15.892 | 20 | −26.58680 |  | 0.0000 |
| VASP | r2scan+rvv10 | 600 | Mo1 | 15.582 | 56 | −26.61728 | 0.386 | 0.0000 |
| VASP | r2scan+rvv10 (spin) | 500 | Mo1 | 15.582 | 104 | −26.62213 |  | 0.0000 |
| VASP | r2scan+rvv10 | 500 | Mo1 | 15.582 | 104 | −26.62213 |  | 0.0000 |
| VASP | r2scan+rvv10 | 600 | Mo1 | 15.582 | 256 | −26.64450 | −0.410 | 0.0000 |
